# Thermal expansion and heat capacity: KLuBr4, polymorph S6

The nominal charges in KLuBr4 are K +1, Lu +3 and Br -1.

Thermal expansion and heat capacity of polymorph S6, from harmonic phonons in the learned potential
| At 300 K | Value | Error bar | The bar covers |
| --- | --- | --- | --- |
| Volume expansion, first order (10⁻⁶/K) | 85.7 | ±5.8 | supercell, mesh and strain; the potential against DFT |
| Grüneisen parameter, αBV/Cv | 0.70 | ±0.04 | supercell, mesh and strain; the potential against DFT |
| Cp (J/(K mol of atoms)) | 24.85 | ±0.08 | supercell, mesh and strain; the expansion's bar |
| Vibrational entropy (J/(K mol of atoms)) | 47.31 | ±0.03 | supercell, mesh and strain; the potential against DFT |
| Static bulk modulus (GPa) | 9.7 | ±0.1 | supercell, mesh and strain; the potential against DFT |
| Cp (J/(g K)) | 0.279 | ±0.001 | supercell, mesh and strain; the expansion's bar |
| Debye temperature of the hot limit, from the mean square frequency (K) | 213 | not calculated | nothing |

Linear expansion of S6 at 300 K, to first order (10⁻⁶/K)
| Run | Along a | Along b | Along c | Least principal value | Middle | Greatest |
| --- | --- | --- | --- | --- | --- | --- |
| Main | 30.0 | 10.4 | 40.9 | 10.4 | 29.3 | 46.0 |
| Repeated with other settings | 24.9 | 44.1 | 13.3 | 9.7 | 37.6 | 44.1 |

Against temperature
| T (K) | Volume expansion, first order (10⁻⁶/K) | Volume expansion, quasi-harmonic over volume (10⁻⁶/K) | Cp, first order (J/(g K)) | Bulk modulus, quasi-harmonic over volume (GPa) |
| --- | --- | --- | --- | --- |
| 100 | 73.3 | none | 0.231 | none |
| 200 | 83.5 | none | 0.269 | none |
| 300 | 85.7 | none | 0.279 | none |
| 400 | 86.5 | none | 0.285 | none |
| 600 | 87.1 | none | 0.291 | none |

Sources of the error bar on the first-order volume expansion of S6, added in quadrature
| Source | Arithmetic | Change (10⁻⁶/K) |
| --- | --- | --- |
| supercell, mesh and strain | 91.45 − 85.73 | 5.72 |
| the potential against DFT | 85.73 × (1.00²/1.01 − 1) | −0.85 |

Limits and warnings
No bar covers anharmonicity beyond the quasi-harmonic level or the functional's error. The test against DFT enters only as overall ratios of the forces in a fixed cell, and strains nothing, so the potential's error can be far over these bars, most of all in the bulk modulus.
The two runs' linear values differ by over half of their range, so the anisotropy isn't resolved.
For S6 the route over volume gave too little to compare with, so the expansion's bar lacks the two theories' difference, which may be its largest part.
With the force constants interpolated between the supercell's own wave vectors, S6 has imaginary modes down to 0.20i THz, which are left out of any sum that meets them. At q = (0, 2/5, −1/5) in the conventional cell's reciprocal axes, interpolation gives 0.20i THz, and a supercell that holds that wave vector gives 0.35 THz. So that mode is an artefact of the interpolation.
In S6 43% of the rms force at 600 K isn't harmonic, so its values at that temperature and above are rough.
For K in S6 45% of the rms force isn't harmonic at 300 K, so that element's motion is rough from there.
No separate long-range electric term is added to the phonons, so the splitting of longitudinal from transverse optical modes is missing at Γ and rough near it.
Values above room temperature assume that the phase survives.

Wall time and hardware
The relaxation and the phonons at rest, under strain and at each volume, with their tests, in the learned potential, for S6 (24 atoms in the cell): 8 s on one H100 and 20 CPU cores, both shared with up to five other calculations.


